# Adsorption by DFT for F1-1: CoRe6Au

Its self-consistent runs, the preliminary ones and those for corrections included. Energies and band edges depend on the cutoff and k-points, and different programs and functionals share no zero. A gap that is reported also takes in k-points off these meshes
| Program | Functional | Cutoff (eV) | Cell | Å³/atom | k-points | Energy (eV) | Band edges on its mesh (eV) | Pressure (GPa) | Largest force (eV/Å) |
| --- | --- | --- | --- | --- | --- | --- | --- | --- | --- |
| Our DFT code | r2scan+rvv10 | 500 | Re12Co2Au2 | 14.180 | 16 | −167117.49804 |  | −0.388 | 0.0600 |
| Our DFT code | r2scan+rvv10 | 500 | Re12Co2Au2 | 14.167 | 42 | −167117.54725 |  | 0.014 | 0.0066 |
| Our DFT code | r2scan+rvv10 | 500 | Re12Co2Au2 | 14.167 | 80 | −167117.54060 |  | 0.052 | 0.0415 |
| Our DFT code | r2scan+rvv10 | 500 | Au2Re12Co2 | 33.517 | 20 | −167109.49362 |  | −2.114 | 0.0140 |
| Our DFT code | r2scan+rvv10 | 500 | Au4Re24Co4C1 | 32.501 | 4 | −334469.71467 |  | −1.701 | 0.7504 |
| Our DFT code | r2scan+rvv10 | 500 | Au4Re24Co4C1 | 32.501 | 7 | −334469.87545 |  | −1.680 | 0.1914 |
| Our DFT code | r2scan+rvv10 | 500 | Au4Re24Co4C1 | 32.501 | 13 | −334469.82386 |  | −1.663 | 0.1733 |
| Our DFT code | r2scan+rvv10 | 500 | Au4Re24Co4 | 33.517 | 13 | −334218.95043 |  | −2.099 | 0.0157 |
| Our DFT code | r2scan+rvv10 | 500 | Au4Re24Co4S1 | 32.501 | 4 | −335127.18065 |  | −2.075 | 0.5925 |
| Our DFT code | r2scan+rvv10 | 500 | Au4Re24Co4S1 | 32.501 | 7 | −335127.40057 |  | −1.814 | 0.0600 |
| Our DFT code | r2scan+rvv10 | 500 | Au4Re24Co4S1 | 32.501 | 13 | −335127.35300 |  | −1.789 | 0.0732 |
| Our DFT code | r2scan+rvv10 | 500 | C1H4 | 390.000 | 1 | −316.26637 | −9.6980 0.0466 | −0.003 | 0.0231 |
| Our DFT code | r2scan+rvv10 | 500 | H2 | 975.000 | 1 | −31.80144 | −10.7585 0.1427 | 0.000 | 0.0074 |
| Our DFT code | r2scan+rvv10 | 500 | S1H2 | 650.000 | 1 | −937.20938 | −6.3779 −0.1865 | 0.000 | 0.0078 |
